# Phonon polaritons: Yb4Pb3Se3N12, polymorph S34

The nominal charges in Yb4Pb3Se3N12 are Yb +3, Pb +4, Se +4 and N -3.

Settings, polymorph S34 of Yb4Pb3Se3N12
Our DFT code, 500 eV, 0 K, no spin–orbit coupling; structure and forces: r²SCAN+rVV10 with a Hubbard U of 4.24 eV on Yb; field response: HSE06
U of 4.24 eV on Yb: the same as in the magnetic calculations, where it is matched to HSE06
collinear spins, 0.0 μB in the cell: opposed moments (2 Yb up, 2 Yb down), reached from a parallel start; the magnetic calculations found this polymorph's lowest order in another arrangement of its atoms, so it isn't used here
not calculated: line widths, free carriers

Widest hyperbolic ranges of the undamped permittivity (a weak mode's narrow break can end one,
  so the unbroken band may be wider), polymorph S34 of Yb4Pb3Se3N12
cm⁻¹     µm
324–447  22.4–30.9
109–141  70.8–92.1
454–470  21.3–22.0

Surface polaritons: where the undamped ε rises through −1 at the top of its widest band under −1, from the diagonal entries only
x: 444 cm⁻¹ (of its highest band: 463)
y: 392 cm⁻¹ (of its highest band: 436)
z: 502 cm⁻¹ (of its highest band: 531)
a break under 0.5 cm⁻¹ doesn't end a band here, and crossings within 1 cm⁻¹ of a mode count only as the end of the widest
